# HSE06 in a strained film for F2-1: ZrTa2In3F23

Its self-consistent runs, the preliminary ones and those for corrections included. Energies and band edges depend on the cutoff and k-points, and different programs and functionals share no zero. A gap that is reported also takes in k-points off these meshes
| Program | Functional | Cutoff (eV) | Cell | Å³/atom | k-points | Energy (eV) | Band edges on its mesh (eV) | Pressure (GPa) | Largest force (eV/Å) |
| --- | --- | --- | --- | --- | --- | --- | --- | --- | --- |
| Our DFT code | r2scan+rvv10 | 500 | In6Zr2Ta4F46 | 13.763 | 30 | −119101.77813 | 1.6404 7.1965 | −0.006 | 0.0006 |
| Our DFT code | r2scan+rvv10 | 500 | In6Zr2Ta4F46 | 13.901 | 30 | −119101.76831 | 1.5225 7.0766 | −0.181 | 0.0012 |
| Our DFT code | r2scan+rvv10 | 500 | In6Zr2Ta4F46 | 13.901 | 30 | −119101.76174 | 1.5256 7.0643 | −0.325 | 0.0009 |
| Our DFT code | r2scan+rvv10 | 500 | In6Zr2Ta4F46 | 13.901 | 30 | −119101.76947 | 1.5212 7.0720 | −0.199 | 0.0007 |
| Our DFT code | r2scan+rvv10 | 500 | In6Zr2Ta4F46 | 13.763 | 30 | −119101.76779 | 1.6364 7.2019 | 0.007 | 0.0011 |
| Our DFT code | r2scan+rvv10 | 500 | In6Zr2Ta4F46 | 13.763 | 30 | −119101.76640 | 1.6415 7.1951 | −0.011 | 0.0006 |
| Our DFT code | r2scan+rvv10 | 500 | In6Zr2Ta4F46 | 13.763 | 30 | −119101.76909 | 1.6491 7.1919 | 0.002 | 0.0005 |
| Our DFT code | r2scan+rvv10 | 500 | In6Zr2Ta4F46 | 13.681 | 30 | −119101.77218 | 1.7096 7.2724 | 0.162 | 0.0013 |
| Our DFT code | r2scan+rvv10 | 500 | In6Zr2Ta4F46 | 13.846 | 30 | −119101.77147 | 1.5721 7.1203 | −0.173 | 0.0014 |
| Our DFT code | hse06 | 500 | In6Zr2Ta4F46 | 13.763 | 4 | −118936.77210 | 0.5780 7.6052 |  |  |
| Our DFT code | r2scan+rvv10 | 500 | In6Zr2Ta4F46 | 13.681 | 10 | −119101.77206 | 1.7113 7.2724 |  |  |
| Our DFT code | r2scan+rvv10 | 500 | In6Zr2Ta4F46 | 13.763 | 10 | −119101.77808 | 1.6421 7.1965 |  |  |
| Our DFT code | r2scan+rvv10 | 500 | In6Zr2Ta4F46 | 13.846 | 10 | −119101.77136 | 1.5738 7.1203 |  |  |
| Our DFT code | hse06 | 500 | In6Zr2Ta4F46 | 13.681 | 4 | −118936.70828 | 0.6313 7.6958 |  |  |
| Our DFT code | hse06 | 500 | In6Zr2Ta4F46 | 13.763 | 4 | −118936.79045 | 0.5626 7.6189 |  |  |
| Our DFT code | hse06 | 500 | In6Zr2Ta4F46 | 13.846 | 4 | −118936.85896 | 0.4947 7.5416 |  |  |
